# Powder patterns and thermal motion: K3Na7Li8Si6O3F36, polymorph S15

DFT here is VASP in r²SCAN+rVV10.

The nominal charges in K3Na7Li8Si6O3F36 are K +1, Na +1, Li +1, Si +4, O -2 and F -1.

Conventional cell of polymorph S15 at 300 K, from DFT's static cell and the learned potential's expansion by zero-point and thermal motion together
| Space group | a (Å) | b | c | α (°) | β | γ |
| --- | --- | --- | --- | --- | --- | --- |
| P1 | 7.490 | 10.516 | 10.943 | 117.7 | 97.2 | 93.6 |

Its highest X-ray peaks from 2θ = 3.1° to 70°, simulated for a wavelength of 1.5406 Å and lines 0.12° wide, each given by the reflection that adds the most at its top, and how far the learned potential's own cell would shift that
| h k l | d (Å) | 2θ (°) | Peak's height (highest = 100) | Shift in 2θ (°) |
| --- | --- | --- | --- | --- |
| 0 0 1 | 9.536 | 9.27 | 55 | −0.05 |
| 0 1 0 | 9.219 | 9.59 | 100 | −0.02 |
| 1 2 −1 | 4.155 | 21.37 | 38 | −0.05 |
| 1 1 1 | 4.043 | 21.97 | 36 | −0.07 |
| −2 1 1 | 3.346 | 26.62 | 55 | −0.19 |
| 1 −2 3 | 3.069 | 29.07 | 39 | −0.16 |

Mean square displacements in S15 at 300 K, in the learned potential (Å²)
| Li | O | F | Na | Si | K |
| --- | --- | --- | --- | --- | --- |
| 0.0205 | 0.0251 | 0.0244 | 0.0320 | 0.0122 | 0.0235 |

Limits and warnings
Texture, absorption, anomalous scattering and diffuse scattering are left out.
With the force constants interpolated between the supercell's own wave vectors, S15 has imaginary modes down to 0.53i THz, which are left out of any sum that meets them. At q = (1/2, 0, 0) in the conventional cell's reciprocal axes, interpolation gives 0.53i THz, and a supercell that holds that wave vector gives 0.44i THz. So the structure may distort when cold, and values that hang on the lowest modes are unsure.
In S15 48% of the rms force at 600 K isn't harmonic, so its values at that temperature and above are rough.
For Na in S15 58% of the rms force isn't harmonic at 300 K, so that element's motion is rough from there.
No separate long-range electric term is added to the phonons, so the splitting of longitudinal from transverse optical modes is missing at Γ and rough near it.
